# A search for the first reaction for F2-1: K3AgSe2O6

Its self-consistent runs, the preliminary ones and those for corrections included. Energies and band edges depend on the cutoff and k-points, and different programs and functionals share no zero
| Program | Functional | Cutoff (eV) | Cell | Å³/atom | k-points | Energy (eV) | Pressure (GPa) | Largest force (eV/Å) |
| --- | --- | --- | --- | --- | --- | --- | --- | --- |
| VASP | r2scan+rvv10 (spin) | 500 | Ag8Se4 | 20.184 | 10 | −208.00235 |  | 0.0681 |
| VASP | r2scan+rvv10 | 600 | Ag8Se4 | 19.681 | 12 | −208.23296 | 0.037 | 0.0096 |
| VASP | r2scan+rvv10 (spin) | 500 | Ag8Se4 | 19.681 | 24 | −208.08990 |  | 0.0085 |
| VASP | r2scan+rvv10 | 500 | Ag8Se4 | 19.681 | 24 | −208.08989 |  | 0.0120 |
| VASP | r2scan+rvv10 | 600 | Ag8Se4 | 19.681 | 48 | −208.24038 | 0.020 | 0.0089 |
| VASP | r2scan+rvv10 (spin) | 500 | K8Se4O16 | 17.061 | 6 | −258.66438 |  | 0.2420 |
| VASP | r2scan+rvv10 | 600 | K8Se4O16 | 16.405 | 5 | −258.74893 | −0.015 | 0.0121 |
| VASP | r2scan+rvv10 | 600 | K8Se4O16 | 16.405 | 16 | −258.75004 | −0.026 | 0.0114 |
| VASP | r2scan+rvv10 | 600 | O1H2 | 650.000 | 1 | −15.06426 | −0.002 | 0.0012 |
| VASP | r2scan+rvv10 (spin) | 500 | H24O12 | 7.553 | 6 | −189.25167 |  | 0.1471 |
| VASP | r2scan+rvv10 | 600 | H24O12 | 7.623 | 6 | −189.36414 | 0.038 | 0.0126 |
| VASP | r2scan+rvv10 | 600 | H24O12 | 7.623 | 16 | −189.36346 | −0.243 | 0.0133 |
| VASP | r2scan+rvv10 (spin) | 500 | H24O12 | 7.799 | 6 | −189.14530 |  | 0.1302 |
| VASP | r2scan+rvv10 | 600 | H24O12 | 7.701 | 6 | −189.29033 | 0.054 | 0.0072 |
| VASP | r2scan+rvv10 | 600 | H24O12 | 7.701 | 18 | −189.29000 | −0.189 | 0.0077 |
| VASP | r2scan+rvv10 (spin) | 500 | H8O4 | 6.227 | 12 | −63.04217 |  | 0.1829 |
| VASP | r2scan+rvv10 | 600 | H8O4 | 6.065 | 12 | −63.09342 | 0.128 | 0.0228 |
| VASP | r2scan+rvv10 | 600 | H8O4 | 6.065 | 40 | −63.09322 | −0.156 | 0.0229 |
| VASP | r2scan+rvv10 (spin) | 500 | K4H36O20 | 9.516 | 6 | −341.14071 |  | 0.2480 |
| VASP | r2scan+rvv10 | 600 | K4H36O20 | 8.721 | 5 | −341.57196 | −0.006 | 0.0092 |
| VASP | r2scan+rvv10 | 600 | K4H36O20 | 8.721 | 20 | −341.57397 | −0.171 | 0.0108 |
| VASP | r2scan+rvv10 (spin) | 500 | K2H2Se2O6 | 14.283 | 19 | −102.00519 |  | 0.1883 |
| VASP | r2scan+rvv10 | 600 | K2H2Se2O6 | 13.694 | 14 | −102.04801 | −0.005 | 0.0150 |
| VASP | r2scan+rvv10 | 600 | K2H2Se2O6 | 13.694 | 68 | −102.04808 | −0.040 | 0.0148 |
| VASP | r2scan+rvv10 (spin) | 500 | K4Se2O6 | 18.960 | 8 | −115.28566 |  | 0.1335 |
| VASP | r2scan+rvv10 | 600 | K4Se2O6 | 18.366 | 6 | −115.31293 | −0.055 | 0.0062 |
| VASP | r2scan+rvv10 | 600 | K4Se2O6 | 18.366 | 23 | −115.31323 | 0.004 | 0.0032 |
